# Phonons of AgBr in DFT: CsRbAgBrF2

Calculated with VASP (r²SCAN+rVV10) and phonopy.

## The displacements

| Run | Atom | Displacement (Å) | Energy above the undisplaced cell (meV) | Restoring force over displacement (eV/Å²) | Electronic steps |
| --- | --- | --- | --- | --- | --- |
| 1 | Br 1 | 0.0107 −0.0160 0.0053 | 0.56 | 2.857 | 10 |
| 2 | Ag 21 | 0.0107 −0.0160 0.0053 | 0.43 | 2.162 | 10 |
| 3 | Br 1 | −0.0107 0.0160 −0.0053 | 0.56 | 2.856 | 10 |
| 4 | Ag 21 | −0.0107 0.0160 −0.0053 | 0.43 | 2.159 | 10 |

## The run that the report quotes

```
DAV:   4    -0.654105262068E+03    0.13349E-02   -0.26024E-02  6888   0.117E+00    0.223E-01
DAV:   5    -0.654104786217E+03    0.47585E-03   -0.58479E-03  7032   0.501E-01    0.591E-02
DAV:   6    -0.654104813731E+03   -0.27514E-04   -0.70963E-04  8312   0.902E-02    0.272E-02
DAV:   7    -0.654104805725E+03    0.80056E-05   -0.33597E-05  6136   0.231E-02    0.194E-02
DAV:   8    -0.654104825717E+03   -0.19991E-04   -0.23092E-05  5624   0.304E-02    0.289E-03
DAV:   9    -0.654104828721E+03   -0.30042E-05   -0.66406E-06  3608   0.784E-03    0.127E-03
DAV:  10    -0.654104828921E+03   -0.20044E-06   -0.73560E-07  2728   0.669E-03
   1 F= -.65410483E+03 E0= -.65410483E+03  d E =-.930101E-18
```

```
  FREE ENERGIE OF THE ION-ELECTRON SYSTEM (eV)
  ---------------------------------------------------
  free  energy   TOTEN  =      -654.10482892 eV

  energy  without entropy=     -654.10482892  energy(sigma->0) =     -654.10482892
 POSITION                                       TOTAL-FORCE (eV/Angst)
 -----------------------------------------------------------------------------------
      2.88054     -8.62559     -2.86450        -0.030465      0.045852     -0.015277
      2.86985     -5.73970      0.00000         0.000112     -0.001081     -0.004870
      2.86985     -8.60955    -14.34925        -0.000194      0.000728      0.000189
      2.86985     -5.73970    -11.47940         0.000092     -0.006446      0.007514
      2.86985     -2.86985     -8.60955        -0.000186      0.000364     -0.000544
      2.86985    -11.47940    -11.47940        -0.001669      0.001441     -0.000485
      5.73970     -8.60955     -0.00000         0.003993      0.001113      0.005464
      0.00000     -8.60955     -5.73970         0.003940      0.001085      0.005371
     -0.00000     -5.73970     -2.86985         0.008732     -0.007789      0.000145
      5.73970     -5.73970     -8.60955        -0.000028     -0.000483      0.000163
     -0.00000     -5.73970    -14.34925        -0.004558      0.000883     -0.000400
      5.73970    -11.47940     -8.60955         0.000398      0.000562     -0.003353
     -2.86985     -2.86985     -8.60955         0.000105     -0.001048     -0.004953
     -0.00000     -2.86985     -5.73970         0.009037     -0.008023      0.000125
      2.86985     -2.86985     -2.86985        -0.000172      0.000665      0.000202
      5.73970     -5.73970     -2.86985        -0.004526      0.000847     -0.000401
     -0.00000     -5.73970     -8.60955        -0.000045     -0.000487      0.000153
      2.86985     -8.60955     -8.60955        -0.000184      0.000345     -0.000537
      2.86985     -5.73970     -5.73970         0.000131     -0.006353      0.007295
      5.73970     -8.60955     -5.73970         0.000360      0.000572     -0.003353
      0.00000     -0.00000      0.00000         0.000416     -0.000546     -0.000692
      5.73970    -11.47940    -11.47940         0.009693      0.000402     -0.000002
      5.73970     -8.60955     -8.60955        -0.000515      0.000216      0.001203
      5.73970     -5.73970     -5.73970         0.000482     -0.000046     -0.000198
      0.00000     -5.73970    -11.47940         0.000482     -0.000038     -0.000165
      0.00000     -2.86985     -8.60955        -0.000520      0.000229      0.001209
     -2.86985     -2.86985     -5.73970        -0.000357     -0.015530     -0.000362
      8.60955    -11.47940     -8.60955        -0.000332      0.000558      0.004960
      8.60955     -8.60955     -5.73970        -0.000795     -0.000165      0.000830
      2.86985     -8.60955    -11.47940        -0.000784      0.000786      0.000186
      2.86985     -5.73970     -8.60955         0.000001     -0.000089     -0.001970
      2.86985     -2.86985     -5.73970        -0.000853      0.000769      0.000159
      0.00000     -2.86985     -2.86985        -0.000570      0.001819     -0.000996
     -2.86985     -5.73970     -8.60955         0.000002      0.000800     -0.000311
     -0.00000     -5.73970     -5.73970        -0.000551      0.001846     -0.000948
      2.86985     -8.60955     -5.73970        -0.000300      0.000434      0.004950
      2.86985     -5.73970     -2.86985        -0.000219     -0.014038     -0.000344
      5.73970     -8.60955     -2.86985         0.010241      0.000536     -0.000070
     -0.00000     -8.60955     -8.60955         0.000428     -0.000553     -0.000690
      2.86985    -11.47940     -8.60955        -0.000821     -0.000136      0.000802
 -----------------------------------------------------------------------------------
    total drift:                                0.000246     -0.000187      0.000033
```

## Frequencies at the wave vectors that the supercell holds, in THz

(0.200, −0.100, 0.300): 0.83 1.27 2.26 2.86 3.31 3.70

(0.000, 0.500, −0.500): 0.85 0.85 1.34 3.45 3.45 4.14

(0.400, −0.200, −0.400): 1.07 1.53 2.11 2.87 3.66 3.85

(0.500, 0.250, −0.250): 1.16 1.16 2.28 2.94 3.82 3.82

(−0.100, 0.050, 0.350): 1.22 1.66 1.99 2.65 2.82 3.97

Further known sources of error: the phonons' missing dipole–dipole term.
